# A search for the first reaction for S11: Sc5Sb2H21

Its self-consistent runs, the preliminary ones and those for corrections included. Energies and band edges depend on the cutoff and k-points, and different programs and functionals share no zero
| Program | Functional | Cutoff (eV) | Cell | Å³/atom | k-points | Energy (eV) | Pressure (GPa) | Largest force (eV/Å) |
| --- | --- | --- | --- | --- | --- | --- | --- | --- |
| VASP | r2scan+rvv10 (spin) | 500 | H2 | 11.780 | 30 | −6.81535 |  | 0.0908 |
| VASP | r2scan+rvv10 | 600 | H2 | 12.342 | 18 | −6.82594 | −0.005 | 0.0026 |
| VASP | r2scan+rvv10 | 600 | H2 | 92.855 | 18 | −6.81724 | 0.263 | 0.1969 |
| VASP | r2scan+rvv10 | 600 | H2 | 10.024 | 6 | −6.82727 | 0.051 | 0.0309 |
| VASP | r2scan+rvv10 | 600 | H2 | 13.000 | 22 | −6.82578 | −0.004 | 0.0021 |
| VASP | r2scan+rvv10 | 600 | H2 | 12.381 | 18 | −6.82589 | 0.002 | 0.0013 |
| VASP | r2scan+rvv10 | 600 | H2 | 12.381 | 75 | −6.82587 | −0.187 | 0.0012 |
| VASP | r2scan+rvv10 (spin) | 500 | Sc6H18 | 7.452 | 7 | −157.78281 |  | 0.0517 |
| VASP | r2scan+rvv10 | 600 | Sc6H18 | 7.340 | 7 | −157.91854 | −0.008 | 0.0097 |
| VASP | r2scan+rvv10 | 600 | Sc6H18 | 7.340 | 24 | −157.90860 | −0.092 | 0.0349 |
| VASP | r2scan+rvv10 | 600 | Sc6H18 | 7.340 | 42 | −157.91564 | −0.067 | 0.0222 |
| VASP | r2scan+rvv10 (spin) | 500 | F4 | 16.223 | 26 | −11.47967 |  | 0.2208 |
| VASP | r2scan+rvv10 | 600 | F4 | 12.838 | 18 | −11.53377 | −0.118 | 0.0324 |
| VASP | r2scan+rvv10 | 600 | F4 | 12.972 | 21 | −11.53539 | −0.005 | 0.0042 |
| VASP | r2scan+rvv10 | 600 | F4 | 12.972 | 105 | −11.53610 | −0.055 | 0.0040 |
| VASP | r2scan+rvv10 (spin) | 500 | Mg2F4 | 10.788 | 20 | −42.61829 |  | 0.0567 |
| VASP | r2scan+rvv10 | 600 | Mg2F4 | 10.663 | 16 | −42.62235 | −0.072 | 0.0026 |
| VASP | r2scan+rvv10 | 600 | Mg2F4 | 10.663 | 63 | −42.62247 | −0.071 | 0.0030 |
| VASP | r2scan+rvv10 (spin) | 500 | Mg2F4 | 10.794 | 15 | −42.63151 |  | 0.0286 |
| VASP | r2scan+rvv10 | 600 | Mg2F4 | 10.663 | 12 | −42.62252 | −0.068 | 0.0003 |
| VASP | r2scan+rvv10 | 600 | Mg2F4 | 10.663 | 42 | −42.62253 | −0.066 | 0.0005 |
| VASP | r2scan+rvv10 (spin) | 500 | Mg4F8 | 10.657 | 12 | −85.18951 |  | 0.0199 |
| VASP | r2scan+rvv10 | 600 | Mg4F8 | 10.514 | 12 | −85.16950 | −0.092 | 0.0021 |
| VASP | r2scan+rvv10 | 600 | Mg4F8 | 10.514 | 39 | −85.16970 | −0.090 | 0.0026 |
| VASP | r2scan+rvv10 (spin) | 500 | Sc2F6 | 16.344 | 10 | −78.19712 |  | 0.0043 |
| VASP | r2scan+rvv10 | 600 | Sc2F6 | 14.108 | 6 | −78.24217 | −0.087 | 0.0052 |
| VASP | r2scan+rvv10 | 600 | Sc2F6 | 14.148 | 6 | −78.24332 | −0.008 | 0.0002 |
| VASP | r2scan+rvv10 | 600 | Sc2F6 | 14.148 | 32 | −78.24283 | 0.036 | 0.0003 |
| VASP | r2scan+rvv10 (spin) | 500 | Mg6H2F10 | 10.735 | 10 | −118.07273 |  | 0.0674 |
| VASP | r2scan+rvv10 | 600 | Mg6H2F10 | 10.569 | 8 | −118.06441 | −0.042 | 0.0087 |
| VASP | r2scan+rvv10 | 600 | Mg6H2F10 | 10.569 | 39 | −118.06458 | −0.036 | 0.0089 |
| VASP | r2scan+rvv10 (spin) | 500 | Sc6H18 | 7.458 | 8 | −157.75740 |  | 0.0726 |
| VASP | r2scan+rvv10 | 600 | Sc6H18 | 7.334 | 8 | −157.90394 | 0.070 | 0.0066 |
| VASP | r2scan+rvv10 | 600 | Sc6H18 | 7.334 | 28 | −157.92438 | −0.020 | 0.0293 |
| VASP | r2scan+rvv10 | 600 | Sc6H18 | 7.334 | 15 | −157.91675 | 0.012 | 0.0201 |
| VASP | r2scan+rvv10 | 600 | Sc6H18 | 7.334 | 32 | −157.92174 | 0.005 | 0.0222 |
| VASP | r2scan+rvv10 (spin) | 500 | Sc4F12 | 10.656 | 12 | −156.51060 |  | 0.0537 |
| VASP | r2scan+rvv10 | 600 | Sc4F12 | 10.445 | 10 | −156.51554 | 0.027 | 0.0186 |
| VASP | r2scan+rvv10 | 600 | Sc4F12 | 10.445 | 30 | −156.51641 | 0.000 | 0.0180 |
| VASP | r2scan+rvv10 (spin) | 500 | Sc2H4Sb1 | 11.142 | 10 | −70.84069 |  | 0.0786 |
| VASP | r2scan+rvv10 | 600 | Sc2H4Sb1 | 11.063 | 14 | −70.86997 | 0.103 | 0.0311 |
| VASP | r2scan+rvv10 | 600 | Sc2H4Sb1 | 11.063 | 80 | −70.83976 | 0.179 | 0.0245 |
